# Local structure and the atoms' vibrations: RbMg2Tl4HgI10, polymorph S253

The nominal charges in RbMg2Tl4HgI10 are Rb +1, Mg +2, Tl +1, Hg +1 and I -1.

Local structure and the atoms' vibrations of polymorph S253: near contacts, from the learned potential's harmonic phonons
| Pair | Contacts in the primitive cell | Mean length (Å) | Static variance (Å²) | Thermal σ² at 20 K (Å²) | At 300 K | Range of lengths (Å) | Range of σ² at 300 K |
| --- | --- | --- | --- | --- | --- | --- | --- |
| Rb–Mg | 8 | 4.703 | 0.0055 | 0.0086 | 0.0578 | 4.639 to 4.827 | 0.0513 to 0.0682 |
| Mg–I | 16 | 2.709 | 0.0002 | 0.0034 | 0.0070 | 2.672 to 2.734 | 0.0060 to 0.0075 |
| Rb–I | 20 | 3.905 | 0.0058 | 0.0082 | 0.0754 | 3.825 to 4.097 | 0.0498 to 0.1370 |
| Hg–I | 2 | 2.688 | 0.0000 | 0.0015 | 0.0051 | 2.688 to 2.688 | 0.0051 to 0.0051 |
| Tl–I from 3.37 Å | 64 | 3.637 | 0.0320 | 0.0068 | 0.0712 | 3.368 to 4.191 | 0.0282 to 0.2227 |
| Tl–I from 4.43 Å | 2 | 4.434 | 0.0000 | 0.0133 | 0.1646 | 4.434 to 4.434 | 0.1646 to 0.1646 |
| Hg–Hg | 1 | 2.563 | 0.0000 | 0.0010 | 0.0026 | 2.563 to 2.563 | 0.0026 to 0.0026 |
| Tl–Hg from 3.81 Å | 2 | 3.805 | 0.0000 | 0.0057 | 0.0598 | 3.805 to 3.805 | 0.0598 to 0.0598 |
| Tl–Hg from 4.13 Å | 2 | 4.133 | 0.0000 | 0.0051 | 0.0532 | 4.133 to 4.133 | 0.0532 to 0.0532 |
| Tl–Hg from 4.64 Å | 2 | 4.644 | 0.0000 | 0.0084 | 0.0996 | 4.644 to 4.644 | 0.0996 to 0.0996 |
| Tl–Tl from 3.72 Å | 1 | 3.716 | 0.0000 | 0.0042 | 0.0380 | 3.716 to 3.716 | 0.0380 to 0.0380 |
| Tl–Tl from 3.96 Å | 1 | 3.956 | 0.0000 | 0.0051 | 0.0502 | 3.956 to 3.956 | 0.0502 to 0.0502 |

The atoms' vibrations in S253, where β is the reduced partition function ratio for a nominal isotope one unit heavier than the element's mean mass
| Element | Kinetic energy at 300 K (meV) | Mean force constant (N/m) | 1000 ln β per mass unit at 300 K | At 600 K |
| --- | --- | --- | --- | --- |
| Mg | 43.25 | 88 | 6.83 | 1.74 |
| Rb | 38.98 | 14 | 0.09 | 0.02 |
| I | 39.19 | 42 | 0.13 | 0.03 |
| Hg | 39.39 | 98 | 0.12 | 0.03 |
| Tl | 38.88 | 17 | 0.02 | 0.00 |

Limits and warnings
The motion is harmonic, so the peaks are symmetric. These values have no error bar of their own. In a shaken cell the potential's harmonic forces are 0.97 times r²SCAN+rVV10's, and σ² goes as the inverse square root of that ratio when cold and as its inverse when hot.
With the force constants interpolated between the supercell's own wave vectors, S253 has imaginary modes down to 0.05i THz, which are left out of any sum that meets them. They may be artefacts of that interpolation.
In S253 51% of the rms force at 300 K isn't harmonic, so its values at that temperature and above are rough.
For Hg in S253 44% of the rms force isn't harmonic at 100 K, so that element's motion is rough from there.
No separate long-range electric term is added to the phonons, so the splitting of longitudinal from transverse optical modes is missing at Γ and rough near it.
A shell ends at the widest gap in its distances that begins within 1.35 times the shortest. For loose contacts a small change of structure can move that end far, so their counts and means can't be compared between polymorphs. The Tl–Hg contacts stop at 4.644 Å, and the next is at 5.370 Å.
Neutrons are strongly absorbed by natural Hg, and that absorption is left out.

Wall time and hardware
The phonons, the pair distributions and the neutron spectra together, in the learned potential, for S253 (36 atoms in the cell): 12 s on one H100 and 20 CPU cores, both shared with up to five other calculations.
